# More states and competing phases in DFT: Si3Ge3C10Se2S2N20F20

DFT here is VASP in r²SCAN+rVV10.

S388, as DFT relaxed it:
P1; a 6.396, b 7.428, c 20.427, α 93.9, β 91.3, γ 99.8
Si 0.698 0.185 0.054
Si 0.306 0.425 0.953
Si 0.134 0.657 0.131
Ge 0.432 0.931 0.559
Ge 0.149 0.839 0.325
Ge 0.537 0.088 0.393
C 0.859 0.127 0.571
C 0.968 0.968 0.568
C 0.218 0.228 0.578
C 0.962 0.454 0.604
C 0.733 0.660 0.561
C 0.591 0.321 0.574
C 0.755 0.484 0.580
C 0.015 0.281 0.583
C 0.645 0.145 0.570
C 0.179 0.767 0.821
Se 0.004 0.752 0.685
Se 0.808 0.896 0.909
S 0.522 0.684 0.507
S 0.115 0.886 0.938
N 0.090 0.551 0.649
N 0.762 0.908 0.222
N 0.701 0.967 0.179
N 0.120 0.711 0.767
N 0.080 0.430 0.387
N 0.150 0.250 0.189
N 0.675 0.527 0.297
N 0.645 0.004 0.759
N 0.070 0.270 0.785
N 0.536 0.551 0.771
N 0.501 0.059 0.771
N 0.590 0.457 0.734
N 0.091 0.216 0.734
N 0.045 0.414 0.439
N 0.502 0.516 0.290
N 0.303 0.203 0.193
N 0.905 0.793 0.575
N 0.389 0.350 0.578
N 0.184 0.035 0.572
N 0.255 0.814 0.878
F 0.654 0.320 0.111
F 0.281 0.277 0.004
F 0.130 0.857 0.113
F 0.082 0.456 0.929
F 0.706 0.289 0.989
F 0.363 0.624 0.148
F 0.917 0.123 0.064
F 0.438 0.609 0.985
F 0.245 0.858 0.244
F 0.421 0.356 0.892
F 0.518 0.013 0.045
F 0.061 0.534 0.065
F 0.451 0.853 0.639
F 0.967 0.592 0.183
F 0.755 0.027 0.434
F 0.668 0.147 0.323
F 0.447 0.843 0.358
F 0.360 0.997 0.462
F 0.270 0.098 0.351
F 0.549 0.308 0.431
Si has 4 F at 1.56–1.59 Å; Ge has 2 to 6 N/F at 1.73–2.00 Å; C has 0 to 2 N at 1.18–1.41 Å; Se has 0 or 2 N at 1.80–1.88 Å; S has 0 or 1 N at 1.65 Å; C–C contacts of 1.39–1.47 Å; C–S contacts of 1.77 Å; N–N contacts of 1.10 Å; Se–S contacts of 2.06 Å.

The relaxation of S388 on the coarser k-mesh, printed by the script:
step   energy/eV  volume/Å³  force/(eV/Å)  pressure/GPa  cycles
   1  -511.56668    991.696        1.0853         0.452      16
   2   -511.5906     977.36        1.0906         0.684      13
   3  -511.68847    966.384        0.7715         0.625      14
   4  -511.75206    967.344        0.3105         0.084      26
   5  -511.79185    958.414          0.32        -0.015      13
   6  -511.80156    954.231        0.5707        -0.127      13
   7  -511.81927     952.81         0.485        -0.094      13
   8  -511.79479    954.967        0.7434        -0.301      15
   9  -511.83798    951.527        1.3706        -0.115      14
  10  -511.79578    959.118         2.121        -0.057      13
  11  -511.85709    953.053        0.2646        -0.131      14
  12  -511.86653    954.823        0.4733        -0.046      14
  13   -511.8714    952.201        0.3806        -0.038      12
  14  -511.87508    952.699        0.5642        -0.178      12
  15  -511.87848     949.94        0.1909        -0.031      12
  16  -511.88141     952.62         0.224        -0.009      12
  17  -511.88666    954.033        0.2213        -0.145      13
  18  -511.88945    951.138        0.6193        -0.084      13
  19  -511.89628    951.998        0.2074        -0.127      12
  20  -511.90024    954.949        0.2809        -0.161      12
  21  -511.90528    957.586        0.4824        -0.046      12
  22  -511.89491    956.504        1.7756        -0.269      12
  23  -511.89895     952.45        0.7835         0.038      12
  24  -511.91232    954.838        0.2555        -0.045      13
  25  -511.91265    955.826        0.3331        -0.108      12
  26   -511.9147    955.816         0.211        -0.121      13
  27  -511.91446     953.52        0.2867         0.042      12
  28  -511.91521    953.786        0.3353        -0.056      12
  29  -511.91458    953.232        0.5135         0.041      13
  30  -511.91629    953.635        0.3023        -0.085      13
  31  -511.91474     952.25        0.7274          0.09      11
  32  -511.91704    953.326        0.3433        -0.069      13
  33  -511.91628    952.014        0.5981         0.031      12
  34  -511.91818    952.046        0.0999        -0.044      13
  35  -511.91726    950.487        0.1964         0.019      12
  36  -511.91822    951.783        0.1597         0.003      13
  37  -511.91871    953.066        0.1767        -0.002      13
  38  -511.91894    953.833        0.0716        -0.035      14
  39  -511.91953    955.139        0.0329         -0.05      14
  40   -511.9261    955.139        0.3638        -0.038      15
  41  -511.91522    942.045        0.3674         0.215      13
  42  -511.93544    957.221        0.1294        -0.028      13
  43  -511.93542    959.709         0.098        -0.105      13
  44   -511.9376    957.378        0.0314        -0.085      12
  45  -511.93729    953.637        0.0444        -0.025      12
  46  -511.93798    953.489         0.037        -0.022      13

VASP's OSZICAR for S388, on the final 4×3×1 k-mesh:
       N       E                     dE             d eps       ncg     rms          rms(c)
DAV:   1    -0.516506857527E+03   -0.51651E+03   -0.30444E+01  5490   0.289E+01    0.885E+00
DAV:   2    -0.515026130585E+03    0.14807E+01   -0.10773E+02  5510   0.299E+01    0.744E+00
DAV:   3    -0.512140019762E+03    0.28861E+01   -0.10219E+01  5150   0.110E+01    0.406E+00
DAV:   4    -0.512109126745E+03    0.30893E-01   -0.83313E-01  5250   0.345E+00    0.341E+00
DAV:   5    -0.511996428518E+03    0.11270E+00   -0.20963E-01  5610   0.130E+00    0.221E+00
DAV:   6    -0.511941981895E+03    0.54447E-01   -0.16404E-01  5270   0.161E+00    0.500E-01
DAV:   7    -0.511942036440E+03   -0.54545E-04   -0.11185E-01  5620   0.722E-01    0.333E-01
DAV:   8    -0.511940484609E+03    0.15518E-02   -0.17581E-02  5120   0.357E-01    0.174E-01
DAV:   9    -0.511940170745E+03    0.31386E-03   -0.12699E-03  5330   0.171E-01    0.805E-02
DAV:  10    -0.511939978584E+03    0.19216E-03   -0.50457E-04  5360   0.164E-01    0.311E-02
DAV:  11    -0.511939950452E+03    0.28132E-04   -0.40792E-04  4990   0.917E-02    0.242E-02
DAV:  12    -0.511939941959E+03    0.84922E-05   -0.96371E-05  4280   0.506E-02
   1 F= -.51193994E+03 E0= -.51193799E+03  d E =-.390390E-02

S3, as DFT relaxed it:
P1; a 6.459, b 7.654, c 21.331, α 79.8, β 82.5, γ 77.5
Si 0.220 0.654 0.910
Si 0.546 0.849 0.442
Si 0.664 0.839 0.055
Ge 0.807 0.478 0.797
Ge 0.297 0.395 0.178
Ge 0.140 0.879 0.623
C 0.185 0.345 0.316
C 0.114 0.392 0.255
C 0.580 0.348 0.329
C 0.892 0.409 0.256
C 0.169 0.509 0.705
C 0.983 0.605 0.729
C 0.793 0.360 0.317
C 0.234 0.320 0.729
C 0.393 0.339 0.328
C 0.794 0.569 0.154
Se 0.864 0.848 0.705
Se 0.360 0.596 0.636
S 0.109 0.199 0.786
S 0.978 0.309 0.374
N 0.166 0.627 0.479
N 0.799 0.663 0.103
N 0.586 0.894 0.289
N 0.968 0.998 0.135
N 0.583 0.308 0.514
N 0.763 0.329 0.021
N 0.998 0.619 0.480
N 0.616 0.363 0.052
N 0.861 0.268 0.630
N 0.222 0.229 0.947
N 0.489 0.223 0.498
N 0.225 0.127 0.990
N 0.085 0.922 0.311
N 0.076 0.011 0.168
N 0.879 0.410 0.615
N 0.636 0.029 0.874
N 0.615 0.852 0.242
N 0.776 0.921 0.868
N 0.089 0.776 0.324
N 0.778 0.467 0.204
F 0.030 0.624 0.961
F 0.277 0.049 0.625
F 0.531 0.769 0.012
F 0.598 0.665 0.415
F 0.047 0.952 0.548
F 0.238 0.858 0.899
F 0.364 0.603 0.150
F 0.330 0.964 0.419
F 0.835 0.417 0.877
F 0.603 0.671 0.805
F 0.522 0.231 0.185
F 0.528 0.811 0.517
F 0.429 0.532 0.933
F 0.647 0.357 0.770
F 0.510 0.974 0.096
F 0.177 0.355 0.116
F 0.176 0.606 0.845
F 0.415 0.240 0.700
F 0.823 0.943 0.010
F 0.729 0.956 0.418
Si has 4 N/F at 1.56–1.68 Å; Ge has 2 or 3 F at 1.71–1.77 Å; C has 0 to 2 N/F at 1.20–1.36 Å; C–C contacts of 1.22–1.44 Å; C–S contacts of 1.63–1.73 Å; C–Se contacts of 1.86–1.91 Å; N–N contacts of 1.10 Å; Se–C contacts of 1.86–1.91 Å.

The relaxation of S3 on the coarser k-mesh, printed by the script:
step   energy/eV  volume/Å³  force/(eV/Å)  pressure/GPa  cycles
   1  -512.28648    1072.47        0.6902         0.484      10
   2  -512.31185   1051.144         0.712         0.685      13
   3   -512.4173    1032.87           0.3         0.349      10
   4  -512.43342   1026.812        0.1186         -0.12      10
   5  -512.44459   1028.473        0.1196         -0.15      12
   6  -512.44678   1026.176        0.1094        -0.045      12
   7  -512.45367   1020.676        0.1258          0.05      10
   8  -512.45535   1024.652        0.1724        -0.142      11
   9  -512.46055   1023.469        0.2064        -0.178      11
  10  -512.45997   1009.297        0.4618        -0.048      11
  11  -512.46708   1014.633        0.1094         -0.04      12
  12  -512.47039   1018.854         0.504        -0.118      11
  13  -512.47314   1018.954        0.1302          -0.1      11
  14  -512.47442   1015.643        0.1954        -0.066      11
  15   -512.4755   1014.824        0.1957        -0.054      12
  16  -512.47396   1009.443        0.3277         0.029      10
  17  -512.47667    1011.77        0.1257        -0.035      12
  18  -512.47099   1007.522        0.9919        -0.189      11
  19  -512.47687    1008.81        0.1947         0.049      11
  20  -512.47791   1008.854        0.3717         -0.04      11
  21  -512.47864   1009.059        0.2756        -0.095      12
  22  -512.47971   1008.696         0.205        -0.088      12
  23  -512.47554   1002.582        0.4086         0.101      10
  24  -512.47928    1006.72        0.2457         0.013      11
  25  -512.47962   1005.763        0.3873        -0.027      12
  26  -512.48019   1006.257        0.2783        -0.028      12
  27   -512.4809   1006.437         0.157        -0.068      12
  28  -512.48059   1004.691        0.2255        -0.055      12
  29  -512.47944   1002.432        0.4624        -0.048      12
  30  -512.48019   1002.286        0.1248         0.012      12
  31  -512.47996   1002.867         0.381        -0.038      12
  32  -512.48092   1002.529        0.0708        -0.032      12
  33  -512.48149   1002.951        0.2066         -0.04      14
  34  -512.48257   1003.643        0.1057         0.036      15
  35  -512.47765   1012.885        1.0208         0.021      12
  36  -512.48378   1006.747        0.1661         0.018      11
  37  -512.48475   1008.558         0.243        -0.051      12
  38  -512.48542   1008.458        0.1999         -0.13      12
  39  -512.48421   1005.975         0.256        -0.099      12
  40  -512.48329   1004.199        0.2677         -0.09      11
  41  -512.48297   1003.212        0.0623         0.003      15
  42  -512.66999   1003.212        0.8654         0.011      11
  43  -512.66623   1023.392        0.8791        -0.156      11
  44  -512.68514   1011.505        0.1174        -0.025      11
  45  -512.68456   1011.995        0.0987        -0.092      13
  46   -512.6848   1004.375        0.0387         0.019      11
  47  -512.68719    1008.77        0.0291        -0.007      12

VASP's OSZICAR for S3, on the final 4×3×1 k-mesh:
       N       E                     dE             d eps       ncg     rms          rms(c)
DAV:   1    -0.512732554216E+03   -0.51273E+03   -0.93017E+00  5010   0.200E+01    0.422E+00
DAV:   2    -0.512697605750E+03    0.34948E-01   -0.81991E-01  5520   0.553E+00    0.366E+00
DAV:   3    -0.512688263515E+03    0.93422E-02   -0.11917E-01  5540   0.200E+00    0.186E+00
DAV:   4    -0.512688018719E+03    0.24480E-03   -0.21152E-02  5480   0.108E+00    0.467E-01
DAV:   5    -0.512687591209E+03    0.42751E-03   -0.33916E-03  5530   0.443E-01    0.132E-01
DAV:   6    -0.512687347455E+03    0.24375E-03   -0.10301E-03  5820   0.232E-01    0.902E-02
DAV:   7    -0.512687270625E+03    0.76831E-04   -0.36228E-04  5470   0.112E-01    0.547E-02
DAV:   8    -0.512687218916E+03    0.51709E-04   -0.12194E-04  5200   0.727E-02    0.326E-02
DAV:   9    -0.512687190010E+03    0.28906E-04   -0.15874E-05  2970   0.562E-02    0.707E-03
DAV:  10    -0.512687190718E+03   -0.70776E-06   -0.65339E-05  3800   0.336E-02
   1 F= -.51268719E+03 E0= -.51268719E+03  d E =-.144455E-22

S8, as DFT relaxed it:
P1; a 6.587, b 7.712, c 20.770, α 81.8, β 83.8, γ 74.0
Si 0.250 0.710 0.903
Si 0.574 0.827 0.445
Si 0.561 0.790 0.065
Ge 0.823 0.543 0.794
Ge 0.270 0.368 0.181
Ge 0.150 0.911 0.624
C 0.178 0.307 0.319
C 0.093 0.352 0.259
C 0.567 0.310 0.329
C 0.874 0.365 0.259
C 0.179 0.556 0.701
C 0.989 0.657 0.725
C 0.776 0.318 0.319
C 0.253 0.367 0.726
C 0.384 0.303 0.330
C 0.756 0.519 0.154
Se 0.864 0.902 0.699
Se 0.971 0.263 0.384
S 0.133 0.254 0.783
S 0.351 0.632 0.639
N 0.197 0.631 0.479
N 0.738 0.612 0.102
N 0.617 0.867 0.292
N 0.936 0.957 0.121
N 0.569 0.296 0.526
N 0.719 0.265 0.002
N 0.045 0.598 0.479
N 0.613 0.312 0.044
N 0.875 0.314 0.627
N 0.209 0.275 0.960
N 0.508 0.202 0.503
N 0.227 0.153 0.996
N 0.133 0.888 0.300
N 0.988 0.025 0.157
N 0.873 0.457 0.614
N 0.633 0.107 0.869
N 0.670 0.807 0.246
N 0.799 0.025 0.868
N 0.128 0.749 0.319
N 0.763 0.417 0.204
F 0.069 0.694 0.956
F 0.293 0.065 0.630
F 0.395 0.722 0.033
F 0.623 0.639 0.419
F 0.079 0.980 0.544
F 0.302 0.896 0.902
F 0.327 0.576 0.165
F 0.358 0.950 0.422
F 0.872 0.498 0.875
F 0.615 0.741 0.801
F 0.503 0.200 0.185
F 0.562 0.796 0.522
F 0.450 0.549 0.915
F 0.668 0.419 0.769
F 0.441 0.925 0.115
F 0.164 0.348 0.112
F 0.175 0.702 0.834
F 0.437 0.282 0.699
F 0.675 0.894 0.009
F 0.755 0.921 0.421
Si has 4 N/F at 1.56–1.68 Å; Ge has 2 or 3 F at 1.71–1.76 Å; C has 0 to 2 N/F at 1.21–1.36 Å; C–C contacts of 1.22–1.45 Å; C–Se contacts of 1.86–1.89 Å; C–S contacts of 1.63–1.76 Å; N–N contacts of 1.10 Å; Se–C contacts of 1.86–1.89 Å.

The relaxation of S8 on the coarser k-mesh, printed by the script:
step   energy/eV  volume/Å³  force/(eV/Å)  pressure/GPa  cycles
   1  -512.20151   1057.373        0.6789         0.509      10
   2  -512.22529   1036.347        0.7078         0.727      13
   3  -512.33322   1019.744        0.2272         0.263      12
   4  -512.34042   1009.981        0.1711        -0.158      12
   5  -512.35523   1012.441        0.0665        -0.103      12
   6   -512.3562   1012.331        0.1278          0.01      12
   7  -512.36615   1009.879        0.0423        -0.037      11
   8  -512.36617   1006.398        0.0455        -0.101      11
   9  -512.36858   1002.176        0.1056        -0.076      11
  10  -512.36786    999.061        0.1998        -0.013      10
  11  -512.37168   1004.443        0.1719        -0.087      12
  12  -512.37202   1002.338        0.0386        -0.058      11
  13  -512.56406   1002.338        0.8853        -0.027      10
  14  -512.54692    982.408        0.8802         0.243      12
  15  -512.57964   1006.464        0.1385          0.08      12
  16  -512.57218   1021.294        0.3512        -0.104      12
  17  -512.57682   1018.613        0.0509        -0.137      14
  18  -512.57876   1006.436        0.3284        -0.034      10
  19  -512.58106   1010.162        0.0783        -0.071      12
  20  -512.58131   1009.971        0.0134        -0.083      15
  21   -512.5816   1006.617        0.0792        -0.121      11
  22  -512.57037    988.504        0.3287         0.128      11
  23  -512.58176   1000.713        0.0551        -0.006      13
  24  -512.58244   1001.146        0.0371         0.021      27

VASP's OSZICAR for S8, on the final 4×3×1 k-mesh:
       N       E                     dE             d eps       ncg     rms          rms(c)
DAV:   1    -0.512637352252E+03   -0.51264E+03   -0.93209E+00  5020   0.202E+01    0.429E+00
DAV:   2    -0.512592677889E+03    0.44674E-01   -0.86727E-01  5440   0.579E+00    0.380E+00
DAV:   3    -0.512583622086E+03    0.90558E-02   -0.12087E-01  5520   0.190E+00    0.221E+00
DAV:   4    -0.512583570321E+03    0.51765E-04   -0.21433E-02  5560   0.111E+00    0.514E-01
DAV:   5    -0.512582696845E+03    0.87348E-03   -0.38797E-03  5650   0.503E-01    0.112E-01
DAV:   6    -0.512582579080E+03    0.11777E-03   -0.17588E-03  5620   0.230E-01    0.897E-02
DAV:   7    -0.512582466654E+03    0.11243E-03   -0.31626E-04  5680   0.131E-01    0.507E-02
DAV:   8    -0.512582387096E+03    0.79558E-04   -0.91332E-05  4570   0.941E-02    0.170E-02
DAV:   9    -0.512582384240E+03    0.28561E-05   -0.14425E-04  4570   0.535E-02
   1 F= -.51258238E+03 E0= -.51258238E+03  d E =-.396776E-16

S17, as DFT relaxed it:
P1; a 6.472, b 7.703, c 21.108, α 82.0, β 84.1, γ 74.3
Si 0.259 0.707 0.900
Si 0.566 0.833 0.444
Si 0.566 0.782 0.065
Ge 0.837 0.534 0.793
Ge 0.267 0.353 0.181
Ge 0.157 0.907 0.623
C 0.165 0.311 0.319
C 0.088 0.351 0.258
C 0.560 0.313 0.331
C 0.866 0.366 0.258
C 0.194 0.550 0.698
C 0.002 0.649 0.724
C 0.773 0.323 0.319
C 0.275 0.361 0.722
C 0.374 0.307 0.331
C 0.750 0.516 0.155
Se 0.873 0.893 0.700
Se 0.153 0.231 0.784
S 0.962 0.279 0.376
S 0.361 0.628 0.636
N 0.187 0.633 0.479
N 0.740 0.607 0.104
N 0.604 0.870 0.292
N 0.927 0.949 0.127
N 0.580 0.305 0.522
N 0.704 0.269 0.005
N 0.044 0.584 0.477
N 0.602 0.305 0.049
N 0.886 0.309 0.626
N 0.196 0.268 0.966
N 0.525 0.202 0.502
N 0.221 0.138 0.996
N 0.114 0.893 0.306
N 0.985 0.006 0.164
N 0.887 0.452 0.613
N 0.638 0.112 0.876
N 0.649 0.802 0.248
N 0.807 0.037 0.872
N 0.117 0.749 0.320
N 0.749 0.416 0.205
F 0.073 0.696 0.952
F 0.305 0.060 0.628
F 0.408 0.711 0.030
F 0.609 0.648 0.416
F 0.075 0.976 0.546
F 0.329 0.884 0.902
F 0.321 0.562 0.159
F 0.347 0.960 0.423
F 0.884 0.497 0.873
F 0.627 0.734 0.799
F 0.502 0.185 0.187
F 0.560 0.797 0.519
F 0.451 0.535 0.910
F 0.669 0.414 0.770
F 0.433 0.917 0.113
F 0.155 0.318 0.116
F 0.177 0.714 0.831
F 0.458 0.280 0.692
F 0.690 0.887 0.013
F 0.754 0.922 0.419
Si has 4 N/F at 1.56–1.68 Å; Ge has 2 or 3 F at 1.71–1.77 Å; C has 0 to 2 N/F at 1.21–1.36 Å; C–S contacts of 1.73–1.76 Å; C–C contacts of 1.22–1.44 Å; C–Se contacts of 1.78–1.86 Å; N–N contacts of 1.10 Å; Se–C contacts of 1.78–1.86 Å.

The relaxation of S17 on the coarser k-mesh, printed by the script:
step   energy/eV  volume/Å³  force/(eV/Å)  pressure/GPa  cycles
   1  -512.18146   1051.473         0.669           0.5      10
   2  -512.20735   1030.565        0.6877          0.72      11
   3  -512.31272   1012.136        0.2146         0.235      11
   4  -512.31716   1003.059        0.1748        -0.171      10
   5  -512.33433   1007.558          0.11        -0.107      20
   6  -512.33456   1008.107        0.1507         0.004      12
   7  -512.34382   1003.247        0.0375        -0.006      11
   8  -512.53351   1003.247        0.8726        -0.023      11
   9  -512.51851    983.296        0.8534         0.227      12
  10   -512.5476   1005.568         0.116        -0.042      14
  11    -512.548   1006.206        0.0966        -0.058      13
  12  -512.54979   1004.715        0.0284        -0.093      12
  13   -512.5453     994.39        0.1441          0.06      11
  14  -512.55029    1000.94        0.0376         -0.02      12

VASP's OSZICAR for S17, on the final 4×3×1 k-mesh:
       N       E                     dE             d eps       ncg     rms          rms(c)
DAV:   1    -0.512595815150E+03   -0.51260E+03   -0.93666E+00  5050   0.201E+01    0.426E+00
DAV:   2    -0.512560493901E+03    0.35321E-01   -0.81705E-01  5410   0.573E+00    0.385E+00
DAV:   3    -0.512552679811E+03    0.78141E-02   -0.10236E-01  5570   0.176E+00    0.239E+00
DAV:   4    -0.512551188622E+03    0.14912E-02   -0.20091E-02  5440   0.115E+00    0.522E-01
DAV:   5    -0.512550594828E+03    0.59379E-03   -0.47693E-03  5500   0.606E-01    0.112E-01
DAV:   6    -0.512550477154E+03    0.11767E-03   -0.16262E-03  5620   0.228E-01    0.954E-02
DAV:   7    -0.512550388430E+03    0.88723E-04   -0.28263E-04  5680   0.106E-01    0.602E-02
DAV:   8    -0.512550305662E+03    0.82768E-04   -0.62127E-05  4200   0.102E-01    0.224E-02
DAV:   9    -0.512550292792E+03    0.12870E-04   -0.15950E-04  4610   0.543E-02
   1 F= -.51255029E+03 E0= -.51255029E+03  d E =-.360248E-31

S18, as DFT relaxed it:
P1; a 6.564, b 8.585, c 18.404, α 89.3, β 88.9, γ 78.4
Si 0.064 0.860 0.900
Si 0.561 0.643 0.416
Si 0.266 0.231 0.013
Ge 0.521 0.102 0.787
Ge 0.669 0.389 0.220
Ge 0.161 0.829 0.616
C 0.770 0.170 0.339
C 0.848 0.245 0.281
C 0.381 0.150 0.349
C 0.066 0.232 0.278
C 0.172 0.133 0.692
C 0.350 0.031 0.711
C 0.171 0.159 0.339
C 0.122 0.289 0.723
C 0.565 0.156 0.349
C 0.158 0.290 0.156
Se 0.986 0.082 0.403
Se 0.969 0.085 0.627
S 0.437 0.840 0.683
S 0.246 0.358 0.787
N 0.418 0.084 0.513
N 0.153 0.304 0.091
N 0.532 0.868 0.230
N 0.838 0.928 0.099
N 0.108 0.416 0.532
N 0.194 0.650 0.080
N 0.581 0.056 0.530
N 0.317 0.635 0.120
N 0.498 0.505 0.619
N 0.829 0.524 0.994
N 0.973 0.445 0.497
N 0.699 0.615 0.014
N 0.055 0.687 0.275
N 0.909 0.023 0.120
N 0.547 0.375 0.617
N 0.688 0.555 0.825
N 0.420 0.932 0.192
N 0.541 0.635 0.840
N 0.028 0.815 0.263
N 0.173 0.286 0.222
F 0.246 0.840 0.954
F 0.647 0.730 0.480
F 0.347 0.367 0.970
F 0.382 0.763 0.379
F 0.035 0.679 0.643
F 0.051 0.693 0.869
F 0.572 0.310 0.146
F 0.744 0.588 0.361
F 0.465 0.090 0.878
F 0.716 0.927 0.785
F 0.461 0.493 0.269
F 0.222 0.772 0.527
F 0.855 0.934 0.938
F 0.693 0.228 0.768
F 0.451 0.089 0.028
F 0.788 0.532 0.182
F 0.111 0.969 0.835
F 0.957 0.382 0.694
F 0.099 0.174 0.966
F 0.482 0.495 0.446
Si has 4 N/F at 1.56–1.68 Å; Ge has 2 or 3 F at 1.72–1.76 Å; C has 0 to 2 N/F at 1.20–1.37 Å; C–C contacts of 1.22–1.44 Å; C–Se contacts of 1.89–1.91 Å; C–S contacts of 1.63–1.71 Å; N–N contacts of 1.10 Å; Se–C contacts of 1.89–1.91 Å.

The relaxation of S18 on the coarser k-mesh, printed by the script:
step   energy/eV  volume/Å³  force/(eV/Å)  pressure/GPa  cycles
   1  -512.13136   1069.808        0.7053         0.526      11
   2  -512.15548   1048.536        0.7135         0.727      13
   3   -512.2666   1031.304        0.2893         0.325      12
   4  -512.27259   1016.014         0.197         -0.08      12
   5  -512.29451   1023.445        0.0808        -0.123      12
   6   -512.2934   1019.308        0.1028         0.068      11
   7  -512.30045   1020.087        0.0353        -0.022      13
   8  -512.49535   1020.087        0.8918        -0.048      10
   9  -512.48139    999.805        0.8812         0.198      13
  10  -512.51091   1020.834         0.145        -0.036      12
  11  -512.51253   1021.911        0.0832        -0.066      12
  12  -512.51417   1020.296        0.0438        -0.076      12
  13  -512.51405   1015.145         0.099        -0.004      11
  14  -512.51548   1018.013        0.0439        -0.083      13
  15  -512.51547   1016.681         0.036        -0.094      12
  16  -512.51308   1010.282        0.1219         0.056      10
  17  -512.51553     1014.4        0.0452        -0.024      12
  18  -512.28713     1014.4        1.0113         0.031      12
  19  -512.28356   1034.808        1.0013         -0.17      14
  20  -512.30416   1021.028        0.2878        -0.027      11
  21   -512.3064   1021.942        0.0595        -0.046      13
  22   -512.3069   1020.342        0.0912        -0.089      12
  23  -512.30214   1010.696        0.1738         0.072      10
  24  -512.30649   1017.093        0.0115        -0.022      12
  25  -512.50175   1017.093        0.8736        -0.033      12
  26  -512.48556    997.444        0.8687         0.217      11
  27  -512.51582   1019.284        0.1416        -0.007      11
  28  -512.51637   1023.331        0.0712        -0.101      12
  29  -512.51699   1020.208        0.0381         -0.09      11
  30  -512.51456   1011.648        0.1016         0.013      10
  31  -512.51689   1015.827        0.0112        -0.044      12

VASP's OSZICAR for S18, on the final 4×3×2 k-mesh:
       N       E                     dE             d eps       ncg     rms          rms(c)
DAV:   1    -0.512588449092E+03   -0.51259E+03   -0.90271E+00 10425   0.195E+01    0.416E+00
DAV:   2    -0.512525760571E+03    0.62689E-01   -0.73629E-01 11340   0.589E+00    0.359E+00
DAV:   3    -0.512518582215E+03    0.71784E-02   -0.10072E-01 11460   0.165E+00    0.215E+00
DAV:   4    -0.512517889642E+03    0.69257E-03   -0.17994E-02 11535   0.910E-01    0.462E-01
DAV:   5    -0.512517242009E+03    0.64763E-03   -0.37267E-03 11655   0.388E-01    0.102E-01
DAV:   6    -0.512517089466E+03    0.15254E-03   -0.13067E-03 11730   0.186E-01    0.844E-02
DAV:   7    -0.512517005638E+03    0.83829E-04   -0.24013E-04 11970   0.921E-02    0.709E-02
DAV:   8    -0.512516932271E+03    0.73366E-04   -0.37709E-05  8430   0.578E-02    0.342E-02
DAV:   9    -0.512516876031E+03    0.56241E-04   -0.56572E-05  8565   0.737E-02    0.811E-03
DAV:  10    -0.512516871165E+03    0.48660E-05   -0.96905E-05  9690   0.388E-02
   1 F= -.51251687E+03 E0= -.51251687E+03  d E =-.891629E-15
